# Phonons of Li3AlP2 in DFT: Li18ScAlCrGa2FeP12

Calculated with VASP (r²SCAN+rVV10) and phonopy.

## The displacements

| Run | Atom | Displacement (Å) | Energy above the undisplaced cell (meV) | Restoring force over displacement (eV/Å²) | Electronic steps |
| --- | --- | --- | --- | --- | --- |
| 1 | Li 1 | −0.0054 0.0107 0.0160 | 0.79 | 2.649 | 10 |
| 2 | Li 1 | 0.0161 −0.0106 0.0053 | 0.73 | 3.490 | 10 |
| 3 | Li 11 | −0.0054 0.0107 0.0160 | 0.66 | 3.192 | 10 |
| 4 | Li 11 | 0.0161 −0.0106 0.0053 | 0.62 | 2.693 | 10 |
| 5 | Li 21 | −0.0054 0.0107 0.0160 | 0.68 | 2.465 | 10 |
| 6 | Li 21 | 0.0161 −0.0106 0.0053 | 0.68 | 2.949 | 10 |
| 7 | Al 31 | −0.0054 0.0107 0.0160 | 2.33 | 11.264 | 10 |
| 8 | Al 31 | 0.0161 −0.0106 0.0053 | 2.06 | 9.866 | 10 |
| 9 | P 41 | −0.0054 0.0107 0.0160 | 1.83 | 8.242 | 10 |
| 10 | P 41 | −0.0054 −0.0107 0.0160 | 1.84 | 9.778 | 10 |
| 11 | P 41 | 0.0161 −0.0106 0.0053 | 1.47 | 6.821 | 10 |
| 12 | Li 1 | 0.0054 −0.0107 −0.0160 | 0.81 | 3.547 | 10 |
| 13 | Li 1 | −0.0161 0.0106 −0.0053 | 0.75 | 3.669 | 10 |
| 14 | Li 11 | 0.0054 −0.0107 −0.0160 | 0.70 | 2.905 | 10 |
| 15 | Li 11 | −0.0161 0.0106 −0.0053 | 0.59 | 2.643 | 10 |
| 16 | Li 21 | 0.0054 −0.0107 −0.0160 | 0.66 | 2.739 | 10 |
| 17 | Li 21 | −0.0161 0.0106 −0.0053 | 0.72 | 2.976 | 10 |
| 18 | Al 31 | 0.0054 −0.0107 −0.0160 | 2.30 | 10.927 | 10 |
| 19 | Al 31 | −0.0161 0.0106 −0.0053 | 2.01 | 9.508 | 10 |
| 20 | P 41 | 0.0054 −0.0107 −0.0160 | 1.67 | 8.330 | 10 |
| 21 | P 41 | 0.0054 0.0107 −0.0160 | 2.19 | 9.435 | 10 |
| 22 | P 41 | −0.0161 0.0106 −0.0053 | 1.45 | 6.833 | 10 |

## The run that the report quotes

```
DAV:   4    -0.416857256927E+03   -0.92120E-02   -0.41798E-03  3592   0.262E-01    0.286E-01
DAV:   5    -0.416856988783E+03    0.26814E-03   -0.80875E-04  3316   0.650E-02    0.150E-01
DAV:   6    -0.416856928072E+03    0.60710E-04   -0.92208E-05  3088   0.358E-02    0.113E-01
DAV:   7    -0.416856661540E+03    0.26653E-03   -0.16358E-05  2792   0.103E-02    0.293E-02
DAV:   8    -0.416856666608E+03   -0.50679E-05   -0.73242E-07  2008   0.383E-03    0.142E-02
DAV:   9    -0.416856689903E+03   -0.23295E-04   -0.36066E-07  1680   0.312E-03    0.592E-03
DAV:  10    -0.416856688615E+03    0.12881E-05   -0.12916E-07  1624   0.187E-03
   1 F= -.41685669E+03 E0= -.41685669E+03  d E =-.345572E-22
```

```
  FREE ENERGIE OF THE ION-ELECTRON SYSTEM (eV)
  ---------------------------------------------------
  free  energy   TOTEN  =      -416.85668861 eV

  energy  without entropy=     -416.85668861  energy(sigma->0) =     -416.85668861
 POSITION                                       TOTAL-FORCE (eV/Angst)
 -----------------------------------------------------------------------------------
     -0.00000      0.00000      1.44936        -0.006921     -0.014226     -0.014862
      0.00000      0.00000      7.24681         0.000138     -0.000383      0.000541
      0.00000     -0.00000     13.04425         0.000907     -0.007767      0.007550
      2.92144     -5.79243     10.14553        -0.012884      0.008270     -0.003847
      2.92144     -5.79243     15.94297         0.007980      0.007759      0.001833
      0.00000      0.00000      4.34808        -0.011595     -0.011989      0.003482
     -0.00000     -0.00000     10.14553         0.007416     -0.007586      0.000229
      2.92144     -5.79243      7.24680        -0.002848      0.007750     -0.005153
      2.92144     -5.79243     13.04425         0.000046     -0.000220      0.000064
      2.92144     -5.79243     18.84169         0.003980      0.004368      0.009317
     -0.00000     -2.83342     15.94297        -0.001617      0.010169      0.003716
      2.92144     -8.62585     13.04425        -0.000398      0.004510      0.002267
      5.84288     -2.83342     10.14553         0.002131      0.012792      0.000502
     -0.00000     -2.83342      4.34808        -0.015309      0.001355     -0.003279
     -0.00000     -2.83342     10.14553         0.019484      0.012850     -0.003401
     -2.92144     -2.95900     10.14553        -0.005007     -0.005239     -0.001651
      0.00000      2.83342      7.24680        -0.001389     -0.000563      0.003586
      2.92144     -2.95900      4.34808         0.000771     -0.009079     -0.002441
      2.92144     -2.95900     10.14553        -0.015577     -0.003611     -0.006538
      2.92144     -2.95900     15.94297         0.015739     -0.002287      0.004364
     -2.92144     -2.95900     13.04425        -0.000506     -0.004356      0.002682
      0.00000      2.83342     10.14553        -0.004756      0.001406     -0.002924
      2.92144     -2.95900      7.24680        -0.001843     -0.001946     -0.005743
      2.92144     -2.95900     13.04425         0.000909     -0.004887     -0.000580
      5.84288     -8.75143     10.14553         0.001074     -0.002438      0.008275
     -0.00000     -2.83342     13.04425         0.003173      0.007012      0.013219
      2.92144     -8.62585     10.14553         0.002595      0.008961     -0.004062
      5.84288     -2.83342      7.24680        -0.003273      0.008811      0.002234
     -2.92144      2.95900     10.14553         0.002293      0.004204     -0.013240
     -0.00000     -2.83342      7.24681         0.001032      0.003574      0.001717
     -0.00539     -5.78175     10.16156         0.055127     -0.103044     -0.193756
      2.92144      0.00000      7.24680         0.000270     -0.001623      0.003969
      5.84288     -5.79243      4.34808        -0.000759      0.000778      0.000927
      5.84288     -5.79243     10.14553        -0.002318     -0.000010      0.000798
     -2.92144      0.00000     13.04425         0.001305      0.002156      0.001742
     -0.00000     -5.79243     13.04425         0.013445     -0.016414      0.039113
      2.92144     -0.00000     10.14553         0.001110     -0.001748     -0.003402
      5.84288     -5.79243      7.24681        -0.001146     -0.000774      0.000364
     -2.92144      0.00000     10.14553         0.000161      0.002404     -0.000883
     -0.00000     -5.79243      7.24681        -0.004208     -0.006799      0.038371
      1.32806     -4.43505     14.49361        -0.004742     -0.003002     -0.004652
      4.24950    -10.22747     11.59489        -0.003448     -0.000841      0.002566
     -1.59339      1.35738      5.79745         0.000546     -0.004603     -0.003200
     -1.59339      1.35738     11.59489        -0.002369     -0.005626      0.001395
      1.32806     -4.43505      8.69617        -0.019707     -0.009300      0.024896
      4.51483     -7.14981     14.49361         0.003246      0.000387     -0.000113
     -1.32806      4.43505      8.69616         0.025153      0.040865      0.039044
      1.59339     -1.35738      5.79744         0.001014      0.009431     -0.006149
      1.59339     -1.35738     11.59489         0.000280      0.002662      0.001999
      4.51483     -7.14981      8.69616         0.003279      0.003850     -0.000152
     -1.59339     -1.35738     14.49361         0.001396      0.000751     -0.005441
      1.32806     -7.14981     11.59489        -0.007981      0.014168      0.012514
      4.24950     -1.35738      8.69616        -0.003050      0.007114     -0.002042
      7.17094     -7.14981      5.79744        -0.000473      0.006542      0.000063
     -1.59339     -1.35738      8.69616        -0.001308      0.002570      0.002258
     -1.32806     -4.43505     11.59489        -0.048727      0.051489      0.055780
      1.59339      1.35738      8.69617         0.003458     -0.005439      0.000478
      4.51483     -4.43505      5.79745         0.002272     -0.004132     -0.000688
      4.51483     -4.43505     11.59489         0.001098     -0.007344      0.000332
     -4.24950      1.35738     14.49361         0.001329     -0.001684     -0.003983
 -----------------------------------------------------------------------------------
    total drift:                                0.000067      0.000128     -0.000254
```

## Frequencies at the wave vectors that the supercell holds, in THz

(−0.200, 0.400, 0.200): 3.85 3.91 4.30 4.48 5.12 5.20 6.16 6.50 6.92 7.34 7.55 8.01 8.19 8.80 8.85 9.01 9.16 9.26 9.56 9.77 10.19 10.22 10.43 10.45 10.91 11.34 11.43 11.57 11.61 11.65 12.06 12.45 12.97 13.23 13.89 13.92

(−0.400, −0.200, 0.400): 3.94 4.05 4.49 4.52 4.92 5.17 6.12 6.23 7.08 7.29 8.01 8.07 8.39 8.53 8.80 9.01 9.11 9.20 9.55 9.79 10.10 10.31 10.54 10.81 10.84 11.07 11.27 11.34 11.65 11.77 12.12 12.44 12.93 13.47 13.60 13.97

Further known sources of error: the PAW files or their frozen cores; the phonons' missing dipole–dipole term.
